# Phonons of CsSr2Br5 in DFT: Cs8Sr2Mn2HgPb3Br24

Calculated with VASP (r²SCAN+rVV10) and phonopy.

## The displacements

| Run | Atom | Displacement (Å) | Energy above the undisplaced cell (meV) | Restoring force over displacement (eV/Å²) | Electronic steps |
| --- | --- | --- | --- | --- | --- |
| 1 | Br 1 | 0.0150 0.0132 −0.0000 | 0.60 | 2.914 | 8 |
| 2 | Br 1 | −0.0150 0.0132 0.0000 | 0.54 | 3.029 | 8 |
| 3 | Br 1 | −0.0001 0.0000 0.0200 | 0.43 | 1.780 | 8 |
| 4 | Br 9 | 0.0150 0.0132 −0.0000 | 0.44 | 1.940 | 8 |
| 5 | Br 9 | −0.0150 0.0132 0.0000 | 0.65 | 2.859 | 8 |
| 6 | Br 9 | −0.0001 0.0000 0.0200 | 0.50 | 2.720 | 8 |
| 7 | Br 17 | 0.0150 0.0132 −0.0000 | 0.40 | 2.334 | 8 |
| 8 | Br 17 | −0.0150 0.0132 0.0000 | 0.75 | 3.182 | 8 |
| 9 | Br 17 | −0.0001 0.0000 0.0200 | 0.68 | 2.975 | 8 |
| 10 | Br 25 | 0.0150 0.0132 −0.0000 | 0.51 | 2.805 | 8 |
| 11 | Br 25 | −0.0150 0.0132 0.0000 | 0.55 | 2.664 | 8 |
| 12 | Br 25 | −0.0001 0.0000 0.0200 | 0.40 | 3.212 | 8 |
| 13 | Br 33 | 0.0150 0.0132 −0.0000 | 0.60 | 2.961 | 8 |
| 14 | Br 33 | −0.0150 0.0132 0.0000 | 0.72 | 3.827 | 8 |
| 15 | Br 33 | −0.0001 0.0000 0.0200 | 0.23 | 2.830 | 8 |
| 16 | Sr 41 | 0.0150 0.0132 −0.0000 | 0.70 | 4.143 | 8 |
| 17 | Sr 41 | −0.0150 0.0132 0.0000 | 0.46 | 2.975 | 8 |
| 18 | Sr 41 | −0.0001 0.0000 0.0200 | 1.04 | 3.902 | 8 |
| 19 | Sr 49 | 0.0150 0.0132 −0.0000 | 1.01 | 4.713 | 8 |
| 20 | Sr 49 | −0.0150 0.0132 0.0000 | 0.95 | 4.041 | 8 |
| 21 | Sr 49 | −0.0001 0.0000 0.0200 | 0.81 | 3.940 | 8 |
| 22 | Cs 57 | 0.0150 0.0132 −0.0000 | 0.29 | 1.957 | 8 |
| 23 | Cs 57 | −0.0150 0.0132 0.0000 | 0.37 | 2.512 | 8 |
| 24 | Cs 57 | −0.0001 0.0000 0.0200 | 0.45 | 1.780 | 8 |
| 25 | Br 1 | −0.0150 −0.0132 0.0000 | 0.54 | 2.814 | 8 |
| 26 | Br 1 | 0.0150 −0.0132 −0.0000 | 0.64 | 2.923 | 8 |
| 27 | Br 1 | 0.0001 0.0000 −0.0200 | 0.31 | 1.911 | 8 |
| 28 | Br 9 | −0.0150 −0.0132 0.0000 | 0.34 | 1.927 | 8 |
| 29 | Br 9 | 0.0150 −0.0132 −0.0000 | 0.52 | 2.940 | 8 |
| 30 | Br 9 | 0.0001 0.0000 −0.0200 | 0.60 | 2.788 | 8 |
| 31 | Br 17 | −0.0150 −0.0132 0.0000 | 0.50 | 2.183 | 8 |
| 32 | Br 17 | 0.0150 −0.0132 −0.0000 | 0.53 | 3.180 | 8 |
| 33 | Br 17 | 0.0001 0.0000 −0.0200 | 0.51 | 2.991 | 8 |
| 34 | Br 25 | −0.0150 −0.0132 0.0000 | 0.59 | 2.700 | 8 |
| 35 | Br 25 | 0.0150 −0.0132 −0.0000 | 0.51 | 2.647 | 8 |
| 36 | Br 25 | 0.0001 0.0000 −0.0200 | 0.87 | 3.165 | 8 |
| 37 | Br 33 | −0.0150 −0.0132 0.0000 | 0.58 | 2.955 | 8 |
| 38 | Br 33 | 0.0150 −0.0132 −0.0000 | 0.82 | 3.866 | 8 |
| 39 | Br 33 | 0.0001 0.0000 −0.0200 | 0.86 | 2.643 | 8 |
| 40 | Sr 41 | −0.0150 −0.0132 0.0000 | 0.96 | 4.120 | 8 |
| 41 | Sr 41 | 0.0150 −0.0132 −0.0000 | 0.72 | 2.962 | 8 |
| 42 | Sr 41 | 0.0001 0.0000 −0.0200 | 0.52 | 3.902 | 8 |
| 43 | Sr 49 | −0.0150 −0.0132 0.0000 | 0.87 | 4.715 | 8 |
| 44 | Sr 49 | 0.0150 −0.0132 −0.0000 | 0.67 | 4.059 | 8 |
| 45 | Sr 49 | 0.0001 0.0000 −0.0200 | 0.76 | 3.894 | 8 |
| 46 | Cs 57 | −0.0150 −0.0132 0.0000 | 0.49 | 1.959 | 8 |
| 47 | Cs 57 | 0.0150 −0.0132 −0.0000 | 0.64 | 2.532 | 8 |
| 48 | Cs 57 | 0.0001 0.0000 −0.0200 | 0.25 | 1.743 | 8 |

## The run that the report quotes

```
DAV:   2    -0.119666632787E+04   -0.33464E-02   -0.37803E-01   960   0.169E+00    0.147E+01
DAV:   3    -0.119665743010E+04    0.88978E-02   -0.12214E-01   752   0.579E-01    0.226E+00
DAV:   4    -0.119665922506E+04   -0.17950E-02   -0.12242E-02   880   0.223E-01    0.532E-01
DAV:   5    -0.119665921935E+04    0.57131E-05   -0.89115E-04   816   0.685E-02    0.117E-01
DAV:   6    -0.119665924063E+04   -0.21277E-04   -0.17026E-04   824   0.214E-02    0.547E-02
DAV:   7    -0.119665925896E+04   -0.18331E-04   -0.16517E-05   704   0.846E-03    0.134E-02
DAV:   8    -0.119665925961E+04   -0.65503E-06   -0.32442E-06   488   0.379E-03
   1 F= -.11966593E+04 E0= -.11966593E+04  d E =-.306368E-36
```

```
  FREE ENERGIE OF THE ION-ELECTRON SYSTEM (eV)
  ---------------------------------------------------
  free  energy   TOTEN  =     -1196.65925961 eV

  energy  without entropy=    -1196.65925961  energy(sigma->0) =    -1196.65925961
 POSITION                                       TOTAL-FORCE (eV/Angst)
 -----------------------------------------------------------------------------------
     -0.39415     11.13337      5.68717        -0.002161      0.001685     -0.002902
     -0.39415      2.71690      5.68717         0.004984      0.004896      0.003449
      0.31026      5.69958      7.61441        -0.000834      0.003626      0.010849
      0.31026     14.11605      7.61441         0.002515     -0.001050      0.004365
      0.35220      6.92513      0.96362         0.002164      0.001777      0.002299
      0.35220     15.34161      0.96362         0.002484      0.001322      0.002830
     -0.43609      9.90781     12.33796        -0.002781     -0.001255     -0.004415
     -0.43609      1.49134     12.33796        -0.001962     -0.000937     -0.005391
      2.75980      5.54410      4.17064         0.000394     -0.016666      0.021656
      2.75980     13.96057      4.17064         0.000278     -0.004553      0.002562
     -2.84369     11.28885      9.13094        -0.002251      0.004647     -0.001532
     -2.84369      2.87237      9.13094         0.000138      0.004531     -0.001853
     -2.80175      9.75234      2.48015         0.000386     -0.005096     -0.003068
      6.79406      9.75234      2.47973        -0.000351     -0.004360     -0.002750
      2.71786      7.08061     10.82143         0.000468      0.003114      0.001022
     -6.87796      7.08061     10.82185         0.000242      0.005872      0.001378
     -6.92506      9.97852      2.88767         0.006253     -0.005313     -0.008954
      2.67075      9.97852      2.88726         0.005385     -0.001395     -0.004850
      6.84117      6.85443     10.41390        -0.005997      0.001643      0.003625
     -2.75464      6.85443     10.41432        -0.005374      0.002290      0.003970
     -2.71269     14.18676      3.76353        -0.003887     -0.001571      0.004640
     -2.71269      5.77028      3.76353        -0.005892     -0.002015      0.004720
      2.62880      2.64619      9.53805         0.004494     -0.003788      0.018192
      2.62880     11.06266      9.53805         0.005490      0.001970     -0.004242
     -6.83557      8.81653      6.61923         0.001910      0.001483      0.017672
      2.76024      8.81653      6.61881         0.002120      0.000972      0.013723
      6.75168      8.01641      6.68235        -0.002789     -0.001817     -0.010044
     -2.84413      8.01641      6.68277        -0.001412     -0.001543     -0.010356
     -2.80219     13.02477      0.03198        -0.002051      0.000935     -0.013772
     -2.80219      4.60830      0.03198        -0.001995      0.000986     -0.012944
      2.71830      3.80818     13.26960         0.001891     -0.000943      0.007924
      2.71830     12.22465     13.26960         0.002028     -0.000820      0.011344
      4.38977      7.03662      1.29034        -0.001447      0.002365      0.014329
     -5.20604      7.03662      1.29076        -0.001700      0.000856      0.015533
     -4.47367      9.79633     12.01124         0.000802     -0.000272     -0.018920
      5.12215      9.79633     12.01082         0.002074     -0.001420     -0.017294
     -4.43172     11.24486      5.36045        -0.006820      0.004257     -0.009017
      5.16409     11.24486      5.36003         0.001853      0.001763     -0.015928
      4.34783      5.58809      7.94113         0.004432      0.006657      0.024964
     -5.24798      5.58809      7.94155        -0.001970     -0.001153      0.017099
     -4.81581     12.36253      2.36785        -0.005220      0.010599     -0.005479
      4.78000     12.36253      2.36743         0.000163      0.009730     -0.012411
      4.73192      4.47042     10.93373         0.004773     -0.006826      0.019300
     -4.86389      4.47042     10.93415         0.000009     -0.010374      0.013527
      4.77387      8.15429      4.28294        -0.003120      0.005583      0.011242
     -4.82194      8.15429      4.28336        -0.000908      0.013305      0.011535
     -4.85776      8.67866      9.01864         0.004062     -0.015770     -0.014535
      4.73805      8.67866      9.01822         0.000216     -0.007170     -0.012763
      2.40412      3.61678      6.57224         0.001671     -0.001510     -0.080160
      2.40424     12.03325      6.55224         0.002230     -0.008247     -0.002302
     -2.48814     13.21617      6.74934        -0.001378      0.005805     -0.003446
     -2.48814      4.79970      6.74934        -0.003092      0.005580     -0.001520
      7.14962      7.82501      0.09813        -0.002989     -0.008252      0.003258
     -2.44619      7.82501      0.09855        -0.001602     -0.008370      0.003269
     -7.23351      9.00793     13.20344         0.002057      0.007459      0.004542
      2.36230      9.00793     13.20303         0.002435      0.007787      0.000646
     -0.09625     12.11078      2.21884        -0.001303      0.008866     -0.004746
     -0.09625      3.69430      2.21884         0.001675      0.008930     -0.001459
      0.01236      4.72217     11.08274        -0.001160     -0.007733      0.008228
      0.01236     13.13865     11.08274         0.001261     -0.009019      0.005600
      0.05430      7.90254      4.43195         0.002691      0.007438      0.004040
      0.05430     16.31901      4.43195         0.001540      0.010368      0.004708
     -0.13819      8.93041      8.86963        -0.001076     -0.008078     -0.005224
     -0.13819      0.51394      8.86963        -0.004048     -0.011783     -0.005763
 -----------------------------------------------------------------------------------
    total drift:                               -0.000075     -0.000001     -0.000090
```

## Frequencies at the wave vectors that the supercell holds, in THz

(0.500, 0.500, 0.000): 1.01 1.01 1.13 1.13 1.19 1.19 1.23 1.23 1.27 1.27 1.31 1.31 1.56 1.56 1.57 1.57 1.67 1.67 1.71 1.71 1.77 1.77 1.80 1.80 1.88 1.88 1.98 1.98 2.03 2.03 2.10 2.10 2.16 2.16 2.23 2.23 2.38 2.38 2.40 2.40 2.46 2.46 2.58 2.58 2.61 2.61 2.63 2.63 2.74 2.74 2.78 2.78 2.85 2.85 2.93 2.93 2.98 2.98 3.12 3.12 3.16 3.16 3.21 3.21 3.26 3.26 3.32 3.32 3.49 3.49 3.56 3.56 3.63 3.63 3.76 3.76 3.86 3.86 3.89 3.89 3.95 3.95 4.00 4.00 4.05 4.05 4.27 4.27 4.36 4.36 4.42 4.42 4.69 4.69 4.73 4.73

Further known sources of error: the phonons' missing dipole–dipole term.
